# Phonons of Na3SbO4 in DFT: Na15TaVSbO15

Calculated with VASP (r²SCAN+rVV10) and phonopy.

## The displacements

| Run | Atom | Displacement (Å) | Energy above the undisplaced cell (meV) | Restoring force over displacement (eV/Å²) | Electronic steps |
| --- | --- | --- | --- | --- | --- |
| 1 | Na 1 | −0.0134 0.0117 0.0091 | 1.39 | 5.856 | 14 |
| 2 | Na 1 | 0.0177 0.0000 0.0093 | 1.01 | 4.141 | 12 |
| 3 | Na 7 | −0.0134 0.0117 0.0091 | 1.46 | 5.877 | 12 |
| 4 | Na 7 | 0.0177 0.0000 0.0093 | 0.95 | 3.462 | 13 |
| 5 | Na 13 | −0.0134 0.0117 0.0091 | 0.77 | 3.136 | 12 |
| 6 | Na 13 | 0.0177 0.0000 0.0093 | 1.44 | 7.349 | 12 |
| 7 | Sb 37 | −0.0134 0.0117 0.0091 | 6.77 | 33.033 | 17 |
| 8 | Sb 37 | 0.0177 0.0000 0.0093 | 7.13 | 34.933 | 10 |
| 9 | O 49 | 0.0177 0.0000 0.0093 | 3.10 | 14.608 | 13 |
| 10 | O 49 | −0.0134 0.0117 0.0091 | 2.45 | 11.023 | 14 |
| 11 | O 49 | −0.0134 −0.0117 0.0091 | 2.01 | 8.659 | 12 |
| 12 | O 73 | 0.0177 0.0000 0.0093 | 2.59 | 11.858 | 15 |
| 13 | O 73 | −0.0134 0.0117 0.0091 | 2.80 | 13.773 | 13 |
| 14 | O 73 | −0.0134 −0.0117 0.0091 | 2.92 | 14.004 | 12 |
| 15 | Na 1 | 0.0134 −0.0117 −0.0091 | 1.23 | 5.265 | 12 |
| 16 | Na 7 | 0.0134 −0.0117 −0.0091 | 1.22 | 5.466 | 11 |
| 17 | Na 13 | 0.0134 −0.0117 −0.0091 | 0.63 | 3.473 | 12 |
| 18 | Sb 37 | 0.0134 −0.0117 −0.0091 | 6.64 | 32.635 | 16 |
| 19 | O 49 | −0.0177 0.0000 −0.0093 | 3.15 | 15.075 | 12 |
| 20 | O 49 | 0.0134 −0.0117 −0.0091 | 2.25 | 11.091 | 12 |
| 21 | O 49 | 0.0134 0.0117 −0.0091 | 1.71 | 8.537 | 14 |
| 22 | O 73 | −0.0177 0.0000 −0.0093 | 2.46 | 11.929 | 10 |
| 23 | O 73 | 0.0134 −0.0117 −0.0091 | 2.93 | 13.332 | 12 |
| 24 | O 73 | 0.0134 0.0117 −0.0091 | 2.84 | 13.384 | 11 |
| 25 | Na 1 | −0.0177 0.0000 −0.0093 | 1.01 | 4.145 | 16 |
| 26 | Na 7 | −0.0177 0.0000 −0.0093 | 0.96 | 3.462 | 12 |
| 27 | Na 13 | −0.0177 0.0000 −0.0093 | 1.44 | 7.357 | 12 |
| 28 | Sb 37 | −0.0177 0.0000 −0.0093 | 7.13 | 34.930 | 17 |

## The run that the report quotes

```
DAV:  11    -0.879536040375E+03    0.83194E-05   -0.21574E-05   984   0.504E-02    0.203E-02
DAV:  12    -0.879535983681E+03    0.56694E-04   -0.25150E-06   712   0.845E-02    0.538E-03
DAV:  13    -0.879535957080E+03    0.26601E-04   -0.10661E-05   888   0.301E-02    0.282E-03
DAV:  14    -0.879535961974E+03   -0.48943E-05   -0.35600E-06   688   0.256E-02    0.164E-03
DAV:  15    -0.879535974363E+03   -0.12389E-04   -0.24767E-06   664   0.289E-02    0.167E-03
DAV:  16    -0.879535980085E+03   -0.57218E-05   -0.23719E-06   664   0.166E-02    0.862E-04
DAV:  17    -0.879535981001E+03   -0.91642E-06   -0.20013E-06   664   0.169E-02
   1 F= -.87953598E+03 E0= -.87953598E+03  d E =-.161391E-20
```

```
  FREE ENERGIE OF THE ION-ELECTRON SYSTEM (eV)
  ---------------------------------------------------
  free  energy   TOTEN  =      -879.53598100 eV

  energy  without entropy=     -879.53598100  energy(sigma->0) =     -879.53598100
 POSITION                                       TOTAL-FORCE (eV/Angst)
 -----------------------------------------------------------------------------------
     -7.94816     -2.18907     10.01490        -0.138805      0.121133     -0.138129
     -2.21538      4.33841     10.00736         0.000182      0.003376     -0.007889
     -6.15034     -2.18907      4.91189        -0.002085      0.005773     -0.011862
     -2.21538     -2.18907     10.00736         0.006156      0.005962     -0.001824
     -6.15034      4.33841      4.91189         0.004205      0.003846     -0.009975
     -0.41756     -2.18907      4.90436        -0.001572      0.008714     -0.012843
     -4.07699     -2.18907      7.85316         0.004430      0.007081      0.010116
      1.65580      4.33841      7.84563         0.006643      0.005496      0.017796
     -2.27917     -2.18907      2.75016        -0.000577      0.001895      0.006942
      1.65580     -2.18907      7.84563         0.000995      0.007803      0.012781
     -9.80977     -2.18907      7.86070        -0.145268     -0.124546     -0.128337
     -4.07699      4.33841      7.85316        -0.001075      0.005264      0.006978
     -3.17808     -4.33841      5.30166        -0.011058     -0.011251      0.002679
      2.55470      2.18907      5.29413         0.005232     -0.009352      0.014201
      0.75689      2.18907     10.39714        -0.003801     -0.013836      0.021204
     -4.97590      2.18907     10.40467         0.006209     -0.004131      0.011963
      0.75689     -4.33841     10.39714        -0.001844      0.000306      0.013985
     -3.17808      2.18907      5.30166        -0.005296     -0.001243      0.003327
     -7.04925     -4.33841      7.46339        -0.006237     -0.008852     -0.016682
     -1.31647      2.18907      7.45586        -0.002707     -0.010804     -0.006506
     -3.11428      2.18907     12.55887         0.005426     -0.007619     -0.007635
     -1.31647     -4.33841      7.45586        -0.005086      0.002515      0.001311
      4.41632      2.18907      7.44833         0.004674     -0.000628     -0.005483
     -7.04925      2.18907      7.46339        -0.011578     -0.000395     -0.017305
     -7.29041     -0.63771      7.65555        -0.096899      0.021589     -0.017447
     -1.55763      5.88977      7.64802        -0.020547      0.001773      0.005341
      4.17516     -0.63771      7.64048        -0.005282      0.004543      0.000871
     -1.55763     -0.63771      7.64802        -0.004629      0.003204      0.003147
     -3.35544     -0.63771     12.75102         0.009975     -0.000360      0.003816
      0.24019     -0.63771      2.54501        -0.006345      0.002663     -0.001693
     -2.93692     -0.63771      5.10950         0.003962      0.004209     -0.001768
     -4.73474     -0.63771     10.21251         0.019807      0.006554      0.002664
      0.99805      5.88977     10.20498         0.006781      0.003472      0.001573
      2.79586     -0.63771      5.10197         0.005741      0.002247     -0.000587
      0.99805     -0.63771     10.20498        -0.009992      0.004430      0.005207
    -10.46752     -0.63771     10.22004        -0.088251     -0.015622     -0.016502
     -0.65872      0.63771      5.09651        -0.007994     -0.005776     -0.000756
     -2.45654      0.63771     10.19952         0.002833     -0.002346      0.005024
     -6.39150     -5.88977      5.10405        -0.002957     -0.004725     -0.001576
      5.07407      0.63771      5.08898        -0.005681     -0.002695      0.003223
     -6.39150      0.63771      5.10405        -0.007138     -0.000650     -0.007513
     -8.18932      0.63771     10.20705        -0.087575     -0.023092     -0.023253
     -3.83583     -5.88977      7.66101         0.003788     -0.005792     -0.008874
      1.89696      0.63771      7.65347         0.005192     -0.003429      0.003026
     -9.56861      0.63771      7.66854        -0.079476      0.020652     -0.028394
     -5.63365      0.63771     12.76402         0.013534     -0.004841      0.003962
     -2.03801      0.63771      2.55800         0.003061      0.000432     -0.001472
     -3.83583      0.63771      7.66101         0.007391     -0.002047     -0.002593
     -1.34836      2.51060      3.82726         0.012614     -0.005942      0.010441
     -3.14618      2.51060      8.93026        -0.000297     -0.006591     -0.000714
      2.58660     -4.01687      8.92273        -0.000268     -0.005888     -0.000593
     -3.14618     -4.01687      8.93026         0.000075     -0.005619     -0.000891
      2.58660      2.51060      8.92273         0.000057     -0.006744     -0.000779
     -8.87896      2.51060      8.93780         0.008036     -0.006424      0.008941
     -5.11366     -3.90857      6.38253        -0.000614     -0.003347      0.001607
      0.61912      2.61890      6.37499        -0.004823      0.002015     -0.006601
     -1.17870      2.61890     11.47800        -0.003962     -0.000034     -0.003517
      0.61912     -3.90857      6.37499        -0.004020     -0.010890     -0.003563
     -1.17870     -3.90857     11.47800        -0.004872     -0.012533     -0.006508
     -5.11366      2.61890      6.38253        -0.000604     -0.007521      0.001558
      1.51803      0.81524      3.82349        -0.001260     -0.009035      0.001306
     -0.27979      0.81524      8.92650        -0.000833     -0.010858     -0.003269
    -11.74536      0.81524      8.94156        -0.020227      0.003870      0.004423
     -0.27979     -5.71223      8.92650        -0.000880     -0.011403     -0.003391
     -4.21475      0.81524      3.83102        -0.001275     -0.012977      0.001318
     -6.01257      0.81524      8.93403        -0.019987     -0.025884      0.004505
     -5.11366     -0.81524      6.38253        -0.004074      0.011391      0.003136
     -6.91148     -0.81524     11.48553        -0.018917      0.009503     -0.029593
      6.35190     -0.81524      6.36746        -0.000553      0.011041     -0.000305
      0.61912     -0.81524      6.37499        -0.000568      0.011268     -0.000363
     -1.17870     -0.81524     11.47800        -0.019197      0.012634     -0.030132
     -5.11366      5.71223      6.38253        -0.003978      0.010920      0.003023
     -7.98006     -2.51060      6.38629         0.014853      0.005820     -0.001087
     -2.24727      4.01687      6.37876         0.014958      0.006647     -0.001514
      3.48551     -2.51060      6.37123        -0.000574      0.006136     -0.000522
     -2.24727     -2.51060      6.37876         0.000864      0.005180      0.000797
     -4.04509     -2.51060     11.48177        -0.004726      0.006185     -0.002604
     -7.98006      4.01687      6.38629         0.000955      0.007182      0.000604
     -6.01257     -2.61890      8.93403        -0.018562      0.018805      0.004650
     -0.27979      3.90857      8.92650        -0.000926      0.006622     -0.003994
     -4.21476     -2.61890      3.83102        -0.000803      0.006810      0.001081
     -0.27979     -2.61890      8.92650        -0.001086      0.004199     -0.003898
     -4.21476      3.90857      3.83102        -0.018655     -0.008423      0.004731
     -6.01257      3.90857      8.93403        -0.000763      0.003781      0.000966
     -8.89666     -0.86575      8.92848         0.581907      0.004779      0.394326
      4.38442     -0.86575      3.81972         0.006949     -0.005187     -0.000585
      2.58660     -0.86575      8.92273         0.006892     -0.002011     -0.000348
     -3.14618     -0.86575      8.93026        -0.011405     -0.003528     -0.003931
     -4.94400     -0.86575     14.03327        -0.011551     -0.003833     -0.003802
     -1.34836     -0.86575      3.82726         0.003756     -0.003443      0.007569
     -0.44945      0.86575      1.27575         0.004446      0.001420      0.003400
     -2.24727      0.86575      6.37876         0.004055      0.006396      0.003675
     -4.04509      0.86575     11.48177        -0.014670      0.003568     -0.012975
     -9.77787      0.86575     11.48930         0.085610      0.023192     -0.008619
      3.48551      0.86575      6.37123        -0.003425      0.003619     -0.003763
     -7.98006      0.86575      6.38629         0.085864     -0.015765     -0.008438
 -----------------------------------------------------------------------------------
    total drift:                                0.000577      0.000331      0.001101
```

## Frequencies at the wave vectors that the supercell holds, in THz

(−0.333, 0.167, 0.500): 2.36 2.80 2.97 3.14 3.73 3.75 4.29 4.43 4.75 5.26 5.37 6.01 6.19 6.44 6.48 6.57 6.94 7.43 7.72 8.03 8.15 8.50 8.90 9.42 9.43 9.50 10.23 10.52 10.61 10.94 11.58 11.71 12.44 12.74 12.79 13.43 14.20 14.45 14.50 14.85 16.02 16.62 16.81 17.42 18.26 18.41 19.86 19.96

(0.000, 0.500, 0.500): 2.73 3.20 3.47 3.50 3.74 3.84 4.15 4.36 4.64 5.16 5.61 5.78 5.80 6.16 6.38 6.45 7.31 7.64 7.71 8.22 8.28 8.30 8.79 9.44 9.73 9.94 10.45 10.54 10.67 10.74 11.19 11.59 11.62 12.42 12.51 13.67 14.02 14.25 14.71 14.96 16.46 16.53 16.70 17.09 18.17 19.08 19.84 19.95

(−0.333, −0.333, 0.000): 2.79 3.44 3.45 3.54 3.65 3.70 4.23 4.36 4.50 4.86 5.22 5.50 5.78 5.94 6.22 7.08 7.18 7.47 7.52 7.75 8.61 8.64 9.18 9.30 9.71 9.84 10.05 10.08 11.11 11.34 11.43 11.65 12.03 12.04 13.43 13.90 14.11 14.19 14.65 14.83 15.74 16.45 16.86 16.93 18.30 19.19 19.43 20.05

Further known sources of error: the electrons' incomplete convergence; the phonons' missing dipole–dipole term.
